# The study of a defect for S2: KLuBr4

Its self-consistent runs, the preliminary ones and those for corrections included. Energies and band edges depend on the cutoff and k-points, and different programs and functionals share no zero. A gap that is reported also takes in k-points off these meshes
| Program | Functional | Cutoff (eV) | Cell | Å³/atom | k-points | Energy (eV) | Band edges on its mesh (eV) | Pressure (GPa) | Largest force (eV/Å) |
| --- | --- | --- | --- | --- | --- | --- | --- | --- | --- |
| Our DFT code | r2scan+rvv10 | 500 | K4Lu4Br16 | 33.691 | 6 | −109843.32368 | 2.3522 7.0480 | −0.185 | 0.0515 |
| Our DFT code | r2scan+rvv10 | 500 | K4Lu4Br16 | 33.539 | 6 | −109843.32695 | 2.3945 7.0970 | 0.005 | 0.0060 |
| Our DFT code | r2scan+rvv10 | 500 | K4Lu4Br16 | 33.539 | 21 | −109843.32723 | 2.3945 7.0886 | 0.005 | 0.0061 |
| Our DFT code | r2scan (the frozen core as stored) | 500 | K4Lu4Br16 | 33.539 | 6 | −109880.01508 | 2.4020 7.1315 | 0.658 | 0.0171 |
| Our DFT code | r2scan (the frozen core as stored) | 500 | K4Lu4Br16 | 33.539 | 21 | −109880.01533 | 2.4020 7.1241 | 0.658 | 0.0171 |
| Our DFT code | r2scan (the frozen core as stored) | 500 | K4Lu4Br16 | 33.539 | 21 | −109880.01533 | 2.4020 7.1241 |  |  |
| Our DFT code | hse06 (the frozen core as stored) | 500 | K4Lu4Br16 | 33.539 | 4 | −109690.79692 | 1.9533 7.4800 |  |  |
| Our DFT code | r2scan (the frozen core as stored) | 500 | K4Lu4Br16 | 33.539 | 12 | −109880.01532 | 2.4020 7.1237 | 0.658 | 0.0171 |
| VASP | r2scan | 330 | K4Lu4Br16 | 33.539 | 12 | −437.77863 |  | 0.811 | 0.0278 |
| VASP | r2scan+rvv10 | 330 | K4Lu4Br16 | 33.539 | 12 | −430.15489 |  | 0.212 | 0.0405 |
| Our DFT code | r2scan | 500 | K4Lu4Br16 | 33.539 | 6 | −109880.01983 | 2.4073 7.1351 | 0.676 | 0.0160 |
| Our DFT code | r2scan | 500 | K4Lu4Br16 | 33.539 | 21 | −109880.02009 | 2.4073 7.1277 | 0.676 | 0.0160 |
| Our DFT code | r2scan | 500 | K4Lu4Br16 | 33.539 | 6 | −109880.01983 | 2.4073 7.1351 |  |  |
| Our DFT code | r2scan | 500 | K4Lu4Br16 | 33.539 | 7 | −109880.01983 | 2.4073 7.1350 |  |  |
| VASP | r2scan+rvv10 | 330 | K1 | 76.265 | 35 | −5.71402 |  | −0.085 | 0.0000 |
| VASP | r2scan+rvv10 | 330 | Lu2 | 28.982 | 95 | −74.58813 |  | −0.644 | 0.0000 |
| VASP | r2scan+rvv10 | 330 | Zr2 | 23.496 | 105 | −45.06953 |  | −1.350 | 0.0000 |
| Our DFT code | r2scan+rvv10 (spin) | 500 | Lu2Br6 | 36.146 | 14 | −46247.11434 | 1.7738 6.4615 | −0.588 | 0.0665 |
| Our DFT code | r2scan+rvv10 | 500 | Lu2Br6 | 32.481 | 10 | −46247.20155 | 3.0421 7.4680 | 0.110 | 0.0125 |
| Our DFT code | r2scan+rvv10 | 500 | Lu2Br6 | 32.677 | 10 | −46247.20200 | 2.9685 7.4154 | 0.001 | 0.0007 |
| Our DFT code | r2scan+rvv10 | 500 | Lu2Br6 | 32.677 | 55 | −46247.20237 | 2.9685 7.2463 | 0.001 | 0.0007 |
| Our DFT code | r2scan+rvv10 (spin) | 500 | K8Lu4Br20 | 30.906 | 6 | −127192.64953 | 3.0545 7.8544 | −0.629 | 0.0583 |
| Our DFT code | r2scan+rvv10 | 500 | K8Lu4Br20 | 29.704 | 5 | −127192.74566 | 3.4355 8.2111 | 0.077 | 0.0270 |
| Our DFT code | r2scan+rvv10 | 500 | K8Lu4Br20 | 29.704 | 16 | −127192.74663 | 3.4354 8.2035 | 0.077 | 0.0267 |
| Our DFT code | r2scan+rvv10 (spin) | 500 | Zr1Br2 | 24.853 | 28 | −9781.10464 | 9.0054 9.9970 | −0.004 | 0.0024 |
| Our DFT code | r2scan+rvv10 | 500 | Zr1Br2 | 24.853 | 28 | −9781.10464 | 9.0054 9.9970 | −0.004 | 0.0024 |
| Our DFT code | r2scan+rvv10 | 500 | Zr1Br2 | 24.853 | 74 | −9781.10492 | 9.1836 10.0262 | −0.005 | 0.0024 |
| Our DFT code | r2scan+rvv10 | 500 | Zr1Br2 | 24.853 | 66 | −9781.10494 | 9.1536 10.0102 | −0.005 | 0.0024 |

Its other runs
| Program | Run | Functional | Cutoff or basis | Atoms | k-mesh | Charge | Energy (eV) | Levels round the gap (eV) |
| --- | --- | --- | --- | --- | --- | --- | --- | --- |
| VASP | supercell | pbesol | 300 eV | 48 | one point |  | −193.94926 | −1.447 −1.391 2.869 2.901 |
| VASP | supercell | pbesol | 300 eV | 48 | one point | +1 | −197.24612 | −1.241 −1.196 1.218 1.273 |
| VASP | supercell | pbesol | 300 eV | 48 | one point | -1 | −193.50270 | −1.068 2.293 2.549 2.653 |
| VASP | supercell | pbesol | 300 eV | 48 | one point | -1 | −193.50423 | −1.072 2.301 2.563 2.670 |
| VASP | supercell | pbesol | 300 eV | 48 | one point | -1 | −193.50281 | −1.075 2.284 2.549 2.659 |
| VASP | supercell | pbesol | 300 eV | 48 | one point | -1 | −193.50456 | −1.071 2.301 2.556 2.659 |
| VASP | supercell | pbesol | 300 eV | 48 | one point | -1 | −193.50127 | −1.058 2.324 2.581 2.681 |
| VASP | supercell | pbesol | 300 eV | 48 | one point | -1 | −193.70394 | 2.024 2.103 2.562 2.781; −1.126 −1.091 2.777 2.844 |
| VASP | supercell | pbesol | 300 eV | 48 | one point | -3 | −188.18414 | 2.497 2.579 2.599 2.869 |
| VASP | supercell | pbesol | 300 eV | 48 | one point | -3 | −188.16685 | 2.421 2.611 2.633 2.843 |
| VASP | supercell | pbesol | 300 eV | 48 | one point | -3 | −188.18099 | 2.478 2.595 2.614 2.886 |
| VASP | supercell | pbesol | 300 eV | 48 | one point | -3 | −188.18898 | 2.524 2.576 2.595 2.859 |
| VASP | supercell | pbesol | 300 eV | 48 | one point | -3 | −188.18450 | 2.497 2.584 2.603 2.878 |
| VASP | supercell | pbesol | 300 eV | 48 | one point | -2 | −190.98927 | 2.098 2.125 2.644 2.791; −1.095 2.645 2.654 2.852 |
| VASP | supercell | pbesol | 300 eV | 48 | one point | -2 | −190.98788 | 2.101 2.137 2.663 2.767; −1.077 2.627 2.632 2.853 |
| VASP | supercell | pbesol | 300 eV | 48 | one point | -2 | −190.97976 | 2.122 2.179 2.699 2.778; −1.048 2.649 2.663 2.837 |
| VASP | supercell | pbesol | 300 eV | 48 | one point | -2 | −191.07321 | 2.175 2.616 2.644 2.840; −1.077 −1.005 2.756 2.888 |
| VASP | supercell | pbesol | 300 eV | 48 | one point |  | −195.79310 | −1.310 1.630 1.951 1.999; −1.350 −1.309 2.238 2.291 |
| VASP | supercell | pbesol | 300 eV | 48 | one point |  | −195.78999 | −1.307 1.632 1.953 2.012; −1.345 −1.305 2.240 2.303 |
| VASP | supercell | pbesol | 300 eV | 48 | one point |  | −195.78129 | −1.304 1.704 1.976 2.029; −1.350 −1.302 2.263 2.329 |
| VASP | supercell | r2scan+rvv10 | 330 eV | 48 | one point |  | −860.31187 | −1.740 −1.681 3.088 3.111 |
| VASP | supercell | r2scan+rvv10 | 330 eV | 48 | one point | +1 | −844.45261 | −1.516 −1.469 1.235 1.293 |
| VASP | supercell | r2scan+rvv10 | 330 eV | 48 | one point | -1 | −841.09576 | 1.832 1.928 2.849 2.967; −1.391 −1.329 2.964 3.044 |
| VASP | supercell | r2scan+rvv10 | 330 eV | 48 | one point | -3 | −834.99459 | 2.542 2.739 2.756 3.029 |
| VASP | supercell | r2scan+rvv10 | 330 eV | 48 | one point | -2 | −838.28754 | 2.102 2.717 2.741 2.966; −1.260 −1.160 2.879 3.009 |
| VASP | supercell | r2scan+rvv10 | 330 eV | 48 | one point |  | −843.21941 | −1.603 1.298 2.118 2.187; −1.629 −1.602 2.479 2.562 |
| VASP | supercell | pbesol | 300 eV | 48 | one point |  | −193.94820 | −1.446 −1.393 2.868 2.894 |
